# Thermal expansion and heat capacity: RbXeF3, polymorph S5

The nominal charges in RbXeF3 are Rb +1, Xe +2 and F -1.

The phonons here are calculated in the learned interatomic potential that was used for the structure search.

## Polymorph S5

The structure (P2_1/c, 20 atoms) was taken from DFT and relaxed again in the learned potential, since phonons need a structure at rest in the forces that are used. Its volume went from 21.358 to 21.616 Å³ per atom, a change of 1.2%, and the furthest that an atom moved within the cell was 0.069 Å. The conventional cell is then a = 13.636, b = 3.942 and c = 8.045 Å, with α = 90.0°, β = 91.1° and γ = 90.0°.

The force constants come from moving each of the 20 atoms of the primitive cell by ±0.02 Å along three axes, in a supercell of 1640 atoms. On a mesh of 18×8×6 wave vectors, which avoids Γ, the frequencies reach 17.21 THz and average 5.34 THz. The lowest is 0.11 THz, so none on this mesh is imaginary.

The softest interpolated modes were calculated again in supercells that hold their wave vectors, which are given in the conventional cell's reciprocal axes.

| q | Atoms in the supercell | Lowest mode as interpolated (THz) | Calculated directly (THz) |
| --- | --- | --- | --- |
| (1/6, 0, 0) | 120 | 0.12i | 0.11i |
| (1/2, 0, 0) | 40 | 0.15i | 0.16i |
| (1/3, 0, 0) | 60 | 0.15i | 0.15i |

The harmonic modes give the following.

| T (K) | Heat capacity at a fixed cell (J/(K mol of atoms)) | Vibrational entropy (J/(K mol of atoms)) |
| --- | --- | --- |
| 50 | 9.83 | 6.73 |
| 100 | 16.28 | 15.83 |
| 150 | 19.31 | 23.07 |
| 200 | 21.05 | 28.88 |
| 250 | 22.13 | 33.70 |
| 300 | 22.84 | 37.80 |
| 350 | 23.32 | 41.36 |
| 400 | 23.66 | 44.50 |
| 450 | 23.91 | 47.30 |
| 500 | 24.09 | 49.83 |
| 600 | 24.34 | 54.25 |
| 700 | 24.49 | 58.01 |
| 800 | 24.59 | 61.29 |
| 900 | 24.67 | 64.19 |
| 1000 | 24.72 | 66.79 |

As a test, six supercells were drawn from the harmonic phonons' own distribution of displacements, with zero-point motion. This is the rms force that the harmonic constants miss in them, as a share of the whole, at the first of 100, 300 and 600 K where it passes 40%. The test's supercell is smaller than the phonons', and has harmonic constants of its own. A large share need not shift an element's mean frequency much.

| T (K) | All atoms of S5 | F | Rb | Xe |
| --- | --- | --- | --- | --- |
| 600 | 52% | 59% | 60% | 34% |

Polymorph S5's thermal expansion couldn't be calculated. In the learned potential its stiffness matrix has an eigenvalue of −0.1 GPa, so it doesn't resist every strain and has no expansion to first order. As relaxed in the potential, S5 has only the symmetry P-1 within the tolerance used, so tensors' entries that DFT's P2_1/c forbids, and small differences between its equal sites, shouldn't be trusted. With the force constants interpolated between the supercell's own wave vectors, S5 has imaginary modes down to 0.15i THz, which are left out of any sum that meets them. At q = (1/2, 0, 0) in the conventional cell's reciprocal axes, interpolation gives 0.15i THz, and a supercell that holds that wave vector gives 0.16i THz. So the potential has a weak instability there, and values that hang on the lowest modes are unsure. In S5 52% of the rms force at 600 K isn't harmonic, so its values at that temperature and above are rough. No separate long-range electric term is added to the phonons, so the splitting of longitudinal from transverse optical modes is missing at Γ and rough near it. Values above room temperature assume that the phase survives.
